# Searches of neighbouring compositions: Al2ZnW3O13

DFT here is VASP in r²SCAN+rVV10. “The potential” is a learned interatomic potential.

The counts of neighbours here take only the O within 1.2 times a cation's shortest bond, which can leave out W's longest bonds.

Al2W2O9, as DFT relaxed it:
P-1; a 6.469, b 6.557, c 6.914, α 113.9, β 92.9, γ 101.6
Al 2i 0.240 0.879 0.165
Al 2i 0.672 0.675 0.479
W 2i 0.784 0.157 0.356
W 2i 0.301 0.336 0.024
O 2i 0.622 0.368 0.475
O 2i 0.828 0.215 0.126
O 2i 0.536 0.896 0.151
O 2i 0.588 0.533 0.184
O 2i 0.725 0.802 0.789
O 2i 0.190 0.577 0.135
O 2i 0.040 0.304 0.512
O 2i 0.074 0.130 0.818
O 2i 0.715 0.985 0.533
Al has 6 O at 1.84–2.03 Å; W has 5 or 6 O at 1.77–2.06 Å, not counting any longer bonds.

The relaxation of Al2W2O9 on the coarser k-mesh, printed by the script:
step   energy/eV  volume/Å³  force/(eV/Å)  pressure/GPa  cycles
   1   -413.8415    259.355        0.4268         1.455      10
   2   -413.8618    259.965        0.0587         0.062      13
   3  -413.86216    259.952        0.0116        -0.015      14

VASP's OSZICAR for Al2W2O9, on the final 4×4×4 k-mesh:
       N       E                     dE             d eps       ncg     rms          rms(c)
DAV:   1    -0.415741489072E+03   -0.41574E+03   -0.72670E+00 12568   0.196E+01    0.840E+01
DAV:   2    -0.413927742148E+03    0.18137E+01   -0.35848E+00 13296   0.215E+01    0.470E+01
DAV:   3    -0.414251145757E+03   -0.32340E+00   -0.90276E-01 13336   0.103E+01    0.217E+01
DAV:   4    -0.413845874074E+03    0.40527E+00   -0.33382E-01 13400   0.605E+00    0.752E-01
DAV:   5    -0.413864552622E+03   -0.18679E-01   -0.10570E-01 13136   0.164E+00    0.235E+00
DAV:   6    -0.413864591513E+03   -0.38892E-04   -0.39655E-03 13456   0.368E-01    0.126E+00
DAV:   7    -0.413864673498E+03   -0.81985E-04   -0.83972E-04 12896   0.205E-01    0.554E-01
DAV:   8    -0.413864620608E+03    0.52890E-04   -0.10680E-04 12376   0.133E-01    0.407E-02
DAV:   9    -0.413864618013E+03    0.25946E-05   -0.35968E-05  8584   0.396E-02
   1 F= -.41386462E+03 E0= -.41386462E+03  d E =-.453450E-49

AlZnW2O8, as DFT relaxed it:
P-1; a 4.569, b 4.865, c 11.147, α 90.5, β 90.0, γ 90.9
Al 2i 0.515 0.231 0.673
Zn 2i 0.994 0.748 0.091
W 2i 0.503 0.250 0.164
W 2i 0.011 0.718 0.570
O 2i 0.238 0.402 0.066
O 2i 0.756 0.100 0.062
O 2i 0.712 0.095 0.317
O 2i 0.244 0.430 0.319
O 2i 0.699 0.578 0.205
O 2i 0.278 0.935 0.204
O 2i 0.783 0.086 0.560
O 2i 0.271 0.402 0.563
Al has 6 O at 1.86–1.97 Å; Zn has 6 O at 2.00–2.19 Å; W has 5 or 6 O at 1.78–2.10 Å, not counting any longer bonds; W–W contacts of 2.63 Å.

The relaxation of AlZnW2O8 on the coarser k-mesh, printed by the script:
step   energy/eV  volume/Å³  force/(eV/Å)  pressure/GPa  cycles
   1     -393.81    247.931        0.4207         1.049      11
   2   -393.8294    247.781        0.3099         0.046      11
   3  -393.82959    247.792        0.2579        -0.263      15
   4  -393.83281    247.767        0.0138         0.052      17

VASP's OSZICAR for AlZnW2O8, on the final 5×5×2 k-mesh:
       N       E                     dE             d eps       ncg     rms          rms(c)
DAV:   1    -0.393953635267E+03   -0.39395E+03   -0.62305E+00 10296   0.322E+01    0.797E+01
DAV:   2    -0.393850612548E+03    0.10302E+00   -0.72638E-01 10104   0.268E+01    0.504E+01
DAV:   3    -0.393868627182E+03   -0.18015E-01   -0.10215E-01 11112   0.713E+00    0.106E+00
DAV:   4    -0.393849891296E+03    0.18736E-01   -0.40798E-02 11472   0.486E+00    0.400E-01
DAV:   5    -0.393850209309E+03   -0.31801E-03   -0.82564E-03 11144   0.758E-01    0.789E-01
DAV:   6    -0.393850283019E+03   -0.73710E-04   -0.99846E-04 11848   0.241E-01    0.278E-01
DAV:   7    -0.393850457308E+03   -0.17429E-03   -0.17648E-04 10744   0.174E-01    0.264E-01
DAV:   8    -0.393850445998E+03    0.11310E-04   -0.21898E-05  6056   0.102E-01    0.144E-01
DAV:   9    -0.393850450615E+03   -0.46169E-05   -0.10906E-05  5352   0.917E-02
   1 F= -.39385045E+03 E0= -.39385045E+03  d E =-.571477E-47

ZnW2O7, as DFT relaxed it:
C2/c; a 16.682, b 4.949, c 5.520, α 90.0, β 90.9, γ 90.0
Zn 4c 0.250 0.250 0.000
W 8f 0.104 0.249 0.356
O 8f 0.426 0.062 0.392
O 8f 0.363 0.561 0.492
O 8f 0.296 0.899 0.188
O 4e 0.000 0.131 0.250
Zn has 6 O at 2.04–2.16 Å; W has 4 O at 1.76–1.92 Å.

The relaxation of ZnW2O7 on the coarser k-mesh, printed by the script:
step   energy/eV  volume/Å³  force/(eV/Å)  pressure/GPa  cycles
   1  -354.54974    228.716        0.3851         0.875       9
   2   -354.5681    227.597        0.0799         -0.02      16
   3  -354.56898    228.008        0.0983        -0.203      17
   4  -354.57466    227.828        0.0169        -0.058      14

VASP's OSZICAR for ZnW2O7, on the final 5×4×3 k-mesh:
       N       E                     dE             d eps       ncg     rms          rms(c)
DAV:   1    -0.354669509083E+03   -0.35467E+03   -0.53874E+00 11440   0.343E+01    0.815E+01
DAV:   2    -0.354568209471E+03    0.10130E+00   -0.64237E-01 10424   0.293E+01    0.514E+01
DAV:   3    -0.354579307409E+03   -0.11098E-01   -0.74228E-02 12240   0.638E+00    0.138E+00
DAV:   4    -0.354575308937E+03    0.39985E-02   -0.19071E-02 12712   0.278E+00    0.889E-01
DAV:   5    -0.354575762790E+03   -0.45385E-03   -0.41792E-03 11520   0.460E-01    0.813E-01
DAV:   6    -0.354575819166E+03   -0.56375E-04   -0.43447E-04 12344   0.270E-01    0.348E-01
DAV:   7    -0.354575829947E+03   -0.10781E-04   -0.14511E-04 10552   0.163E-01    0.193E-01
DAV:   8    -0.354575826390E+03    0.35566E-05   -0.25029E-05  7136   0.619E-02
   1 F= -.35457583E+03 E0= -.35457583E+03  d E =-.132547E-29

Al2ZnW3O12, as DFT relaxed it:
C2/m; a 8.815, b 6.312, c 7.264, α 90.0, β 114.9, γ 90.0
Al 4i 0.332 0.500 0.343
Zn 2b 0.000 0.500 0.000
W 2d 0.000 0.500 0.500
W 4i 0.649 0.500 0.150
O 4i 0.902 0.500 0.212
O 4i 0.773 0.500 0.474
O 4h 0.000 0.806 0.500
O 4i 0.577 0.500 0.855
O 8j 0.179 0.292 0.184
Al has 6 O at 1.89–1.92 Å; Zn has 6 O at 2.06 Å; W has 6 O at 1.86–2.13 Å; W–W contacts of 2.62–3.07 Å.

The relaxation of Al2ZnW3O12 on the coarser k-mesh, printed by the script:
step   energy/eV  volume/Å³  force/(eV/Å)  pressure/GPa  cycles
   1  -296.24249    183.126        0.3979         1.177       9
   2  -296.25716    183.232        0.1089         0.219      10
   3  -296.25761    183.394        0.0463        -0.071      14
   4  -296.25779    183.382        0.0028        -0.066      17

VASP's OSZICAR for Al2ZnW3O12, on the final 5×5×4 k-mesh:
       N       E                     dE             d eps       ncg     rms          rms(c)
DAV:   1    -0.296426444632E+03   -0.29643E+03   -0.46443E+00  8632   0.360E+01    0.648E+01
DAV:   2    -0.296256303049E+03    0.17014E+00   -0.71237E-01  9832   0.302E+01    0.401E+01
DAV:   3    -0.296305174622E+03   -0.48872E-01   -0.19133E-01 10112   0.675E+00    0.502E+00
DAV:   4    -0.296256379919E+03    0.48795E-01   -0.76425E-02 10136   0.542E+00    0.593E-01
DAV:   5    -0.296257753104E+03   -0.13732E-02   -0.11765E-02  9544   0.862E-01    0.726E-01
DAV:   6    -0.296257890982E+03   -0.13788E-03   -0.91953E-04  9624   0.171E-01    0.331E-01
DAV:   7    -0.296257961459E+03   -0.70477E-04   -0.10819E-04 10200   0.101E-01    0.846E-02
DAV:   8    -0.296257989387E+03   -0.27928E-04   -0.10811E-05  5792   0.649E-02    0.224E-02
DAV:   9    -0.296257997503E+03   -0.81158E-05   -0.34247E-06  4488   0.291E-02    0.128E-02
DAV:  10    -0.296257997057E+03    0.44604E-06   -0.25876E-06  4024   0.420E-02
   1 F= -.29625800E+03 E0= -.29625800E+03  d E =-.567627E-19

Al2WO6, as DFT relaxed it:
P42/mnm; a 4.475, b 4.475, c 8.593, α 90.0, β 90.0, γ 90.0
Al 4e 0.000 0.000 0.336
W 2a 0.000 0.000 0.000
O 8j 0.301 0.301 0.333
O 4f 0.305 0.305 0.000
Al has 6 O at 1.87–1.92 Å; W has 6 O at 1.90–1.93 Å.

The relaxation of Al2WO6 on the coarser k-mesh, printed by the script:
step   energy/eV  volume/Å³  force/(eV/Å)  pressure/GPa  cycles
   1  -254.67168    173.338        0.1019         -1.88      10
   2  -254.68006    172.035        0.0104        -0.087      11

VASP's OSZICAR for Al2WO6, on the final 5×5×3 k-mesh:
       N       E                     dE             d eps       ncg     rms          rms(c)
DAV:   1    -0.254813730021E+03   -0.25481E+03   -0.42744E+00  2448   0.142E+01    0.602E+01
DAV:   2    -0.254688971785E+03    0.12476E+00   -0.30969E-01  3072   0.483E+00    0.327E+01
DAV:   3    -0.254705832545E+03   -0.16861E-01   -0.80523E-02  2960   0.268E+00    0.769E+00
DAV:   4    -0.254680192149E+03    0.25640E-01   -0.25249E-02  2968   0.164E+00    0.935E-01
DAV:   5    -0.254681430539E+03   -0.12384E-02   -0.56075E-03  2840   0.435E-01    0.527E-01
DAV:   6    -0.254681409792E+03    0.20747E-04   -0.39624E-04  2976   0.152E-01    0.353E-01
DAV:   7    -0.254681465933E+03   -0.56141E-04   -0.19571E-04  3040   0.916E-02    0.291E-01
DAV:   8    -0.254681419640E+03    0.46293E-04   -0.25299E-05  2424   0.519E-02    0.146E-01
DAV:   9    -0.254681431223E+03   -0.11583E-04   -0.16579E-06  1312   0.114E-02    0.541E-03
DAV:  10    -0.254681429776E+03    0.14471E-05   -0.37717E-07  1248   0.566E-03
   1 F= -.25468143E+03 E0= -.25468143E+03  d E =-.565334E-38

WO3, as DFT relaxed it:
P-421m; a 7.557, b 7.557, c 3.878, α 90.0, β 90.0, γ 90.0
W 4e 0.269 0.769 0.058
O 4e 0.256 0.756 0.512
O 8f 0.494 0.249 0.005
W has 5 O at 1.77–2.01 Å, not counting any longer bonds.

The relaxation of WO3 on the coarser k-mesh, printed by the script:
step   energy/eV  volume/Å³  force/(eV/Å)  pressure/GPa  cycles
   1  -318.88409    222.031        0.3128         0.223       9
   2   -318.8959    221.652        0.0755         0.075      12
   3  -318.89767    221.468        0.0558         0.007      10
   4  -318.89837    221.462        0.0394        -0.024      12
   5  -318.89854    221.494        0.0081        -0.005      12

VASP's OSZICAR for WO3, on the final 6×3×3 k-mesh:
       N       E                     dE             d eps       ncg     rms          rms(c)
DAV:   1    -0.319089435163E+03   -0.31909E+03   -0.41593E+00  2680   0.159E+01    0.834E+01
DAV:   2    -0.318902283512E+03    0.18715E+00   -0.40707E-01  3272   0.517E+00    0.479E+01
DAV:   3    -0.318952587562E+03   -0.50304E-01   -0.24017E-01  3216   0.409E+00    0.906E+00
DAV:   4    -0.318898188444E+03    0.54399E-01   -0.85062E-02  3200   0.240E+00    0.391E-01
DAV:   5    -0.318899540311E+03   -0.13519E-02   -0.83273E-03  2880   0.515E-01    0.466E-01
DAV:   6    -0.318899574009E+03   -0.33699E-04   -0.57886E-04  3288   0.155E-01    0.178E-01
DAV:   7    -0.318899562992E+03    0.11018E-04   -0.23765E-05  2720   0.478E-02    0.132E-01
DAV:   8    -0.318899556706E+03    0.62855E-05   -0.33105E-06  1576   0.207E-02    0.332E-02
DAV:   9    -0.318899554298E+03    0.24085E-05   -0.25905E-06  1440   0.126E-02
   1 F= -.31889955E+03 E0= -.31889955E+03  d E =-.235989E-26

Al2O3, as DFT relaxed it:
R-3c; a 4.750, b 4.750, c 12.962, α 90.0, β 90.0, γ 120.0
Al 12c 0.667 0.333 0.481
O 18e 0.694 0.000 0.250
Al has 6 O at 1.85–1.96 Å.

The relaxation of Al2O3 on the coarser k-mesh, printed by the script:
step  energy/eV  volume/Å³  force/(eV/Å)  pressure/GPa  cycles
   1  -95.09897     85.139        0.0193        -2.192       9
   2  -95.10405     84.405        0.0027         0.053      11

VASP's OSZICAR for Al2O3, on the final 6×6×5 k-mesh:
       N       E                     dE             d eps       ncg     rms          rms(c)
DAV:   1    -0.951247590285E+02   -0.95125E+02   -0.14005E+00  5808   0.100E+01    0.204E+00
DAV:   2    -0.951063891540E+02    0.18370E-01   -0.93518E-02  7480   0.313E+00    0.209E+00
DAV:   3    -0.951045812356E+02    0.18079E-02   -0.14367E-02  7432   0.846E-01    0.112E+00
DAV:   4    -0.951053609927E+02   -0.77976E-03   -0.23137E-03  7168   0.654E-01    0.397E-01
DAV:   5    -0.951053893801E+02   -0.28387E-04   -0.86009E-04  7304   0.222E-01    0.288E-02
DAV:   6    -0.951053869635E+02    0.24166E-05   -0.63344E-05  7064   0.652E-02    0.154E-02
DAV:   7    -0.951054035488E+02   -0.16585E-04   -0.38110E-06  4368   0.321E-02    0.755E-03
DAV:   8    -0.951053987985E+02    0.47503E-05   -0.28282E-06  3520   0.109E-02    0.133E-03
DAV:   9    -0.951053988915E+02   -0.93028E-07   -0.26636E-07  3520   0.839E-03
   1 F= -.95105399E+02 E0= -.95105399E+02  d E =-.128603E-16

AlWO4, as DFT relaxed it:
C2/m; a 9.092, b 5.712, c 4.550, α 90.0, β 92.3, γ 90.0
Al 4i 0.240 0.500 0.511
W 4g 0.000 0.228 0.000
O 4i 0.902 0.500 0.200
O 4i 0.615 0.500 0.777
O 8j 0.850 0.754 0.698
Al has 6 O at 1.88–1.91 Å; W has 6 O at 1.90–2.02 Å; W–W contacts of 2.61 Å.

The relaxation of AlWO4 on the coarser k-mesh, printed by the script:
step   energy/eV  volume/Å³  force/(eV/Å)  pressure/GPa  cycles
   1  -198.94954    118.975        0.1381        -2.042       9
   2  -198.95945    117.945        0.2437         0.302      10
   3  -198.95919     117.92        0.2047         0.239      10
   4  -198.96122    118.051        0.0061        -0.005      14

VASP's OSZICAR for AlWO4, on the final 5×5×5 k-mesh:
       N       E                     dE             d eps       ncg     rms          rms(c)
DAV:   1    -0.199149159872E+03   -0.19915E+03   -0.29656E+00  5782   0.156E+01    0.553E+01
DAV:   2    -0.198959166079E+03    0.18999E+00   -0.39423E-01  7176   0.648E+00    0.309E+01
DAV:   3    -0.198981421417E+03   -0.22255E-01   -0.88881E-02  6924   0.378E+00    0.806E+00
DAV:   4    -0.198960768561E+03    0.20653E-01   -0.27988E-02  7016   0.198E+00    0.483E-01
DAV:   5    -0.198961533872E+03   -0.76531E-03   -0.53241E-03  6324   0.455E-01    0.404E-01
DAV:   6    -0.198961567360E+03   -0.33488E-04   -0.29480E-04  6968   0.176E-01    0.188E-01
DAV:   7    -0.198961608199E+03   -0.40839E-04   -0.56150E-05  6522   0.561E-02    0.197E-01
DAV:   8    -0.198961597315E+03    0.10884E-04   -0.74230E-06  4272   0.471E-02    0.627E-02
DAV:   9    -0.198961600839E+03   -0.35239E-05   -0.36551E-06  3430   0.178E-02
   1 F= -.19896160E+03 E0= -.19896160E+03  d E =-.155432E-12

The lowest states of the two searches for Al2ZnWO7, in the potential:
group  atoms  Å³/atom  meV/atom
P-1       22    11.23       0.0
P1        11    10.83      10.0
P1        11    10.83      10.0
P1        22    10.65      14.7
P-1       22    11.85      15.4
P-1       22    11.13      17.7
P-1       22    11.12      17.7
P-1       22    11.28      18.4
P1        22    11.48      21.5
P1        22    11.48      21.5
P1        22    10.63      22.6
P1        22    10.67      24.3

The lowest of them:
P-1; a 5.081, b 5.238, c 9.762, α 103.5, β 96.5, γ 98.4
Al 2i 0.592 0.704 0.124
Al 2i 0.047 0.765 0.935
Zn 2i 0.994 0.725 0.401
W 2i 0.409 0.301 0.342
O 2i 0.837 0.901 0.586
O 2i 0.693 0.377 0.496
O 2i 0.491 0.033 0.219
O 2i 0.643 0.597 0.283
O 2i 0.138 0.417 0.231
O 2i 0.861 0.897 0.072
O 2i 0.700 0.393 0.009
Al has 4 or 5 O at 1.73–1.94 Å; Zn has 5 O at 1.94–2.29 Å; W has 5 O at 1.76–2.04 Å, not counting any longer bonds.

The lowest states of the two searches for Al2ZnW5O19, in the potential:
group  atoms  Å³/atom  meV/atom
P1        54    12.73       0.0
P1        54    12.75       3.3
P1        54    12.73       4.6
P1        54    12.80       4.8
P1        27    11.98       5.3
P1        54    12.02      12.2
P1        27    13.83      16.6
P1        54    13.88      16.7
P1        27    13.97      17.3
P1        27    14.44      22.4
P1        54    13.21      25.3
P1        27    13.27      28.2

The lowest of them:
P1; a 7.459, b 7.790, c 12.435, α 73.8, β 85.6, γ 82.6
Al 0.635 0.876 0.528
Al 0.481 0.355 0.884
Al 0.976 0.869 0.386
Al 0.887 0.729 0.003
Zn 0.395 0.248 0.502
Zn 0.130 0.347 0.025
W 0.238 0.011 0.882
W 0.642 0.004 0.751
W 0.266 0.606 0.632
W 0.004 0.975 0.594
W 0.874 0.606 0.790
W 0.750 0.522 0.395
W 0.150 0.525 0.250
W 0.747 0.078 0.131
W 0.503 0.468 0.090
W 0.366 0.114 0.287
O 0.280 0.451 0.554
O 0.582 0.185 0.809
O 0.147 0.131 0.759
O 0.848 0.108 0.672
O 0.763 0.797 0.667
O 0.441 0.880 0.842
O 0.370 0.513 0.964
O 0.524 0.041 0.622
O 0.106 0.792 0.714
O 0.291 0.187 0.943
O 0.455 0.730 0.578
O 0.988 0.555 0.925
O 0.167 0.115 0.539
O 0.353 0.477 0.763
O 0.082 0.868 0.962
O 0.096 0.780 0.521
O 0.014 0.491 0.706
O 0.792 0.828 0.854
O 0.686 0.484 0.827
O 0.767 0.908 0.059
O 0.102 0.696 0.319
O 0.626 0.621 0.281
O 0.355 0.619 0.161
O 0.258 0.317 0.163
O 0.952 0.400 0.347
O 0.842 0.009 0.477
O 0.004 0.594 0.133
O 0.600 0.278 0.210
O 0.782 0.711 0.456
O 0.935 0.194 0.075
O 0.497 0.027 0.414
O 0.685 0.595 0.044
O 0.833 0.962 0.266
O 0.625 0.365 0.488
O 0.589 0.260 0.020
O 0.483 0.993 0.197
O 0.306 0.340 0.345
O 0.162 0.016 0.326
Al has 6 O at 1.81–2.03 Å; Zn has 5 or 6 O at 1.95–2.31 Å; W has 4 or 5 O at 1.70–2.07 Å, not counting any longer bonds.

The lowest states of the two searches for Al4ZnW3O16, in the potential:
group  atoms  Å³/atom  meV/atom
C2        24     9.96       0.0
C2        24     9.96       0.0
P2        24     9.76       0.0
P2        24     9.76       0.0
P2        48     9.76       3.9
P1        48     9.76       5.3
P2        24     9.77       7.2
P1        48     9.74       7.6
P2        48     9.75       8.3
P1        24    10.00       9.0
P1        48    10.04       9.9
P2        24     9.79      10.6

The lowest of them:
C2; a 9.014, b 11.137, c 6.543, α 90.0, β 133.3, γ 90.0
Al 2b 0.000 0.548 0.500
Al 4c 0.223 0.702 0.983
Al 2a 0.500 0.994 0.000
Zn 2b 0.500 0.519 0.500
W 4c 0.723 0.790 0.462
W 2a 0.000 0.961 0.000
O 4c 0.445 0.565 0.151
O 4c 0.257 0.929 0.699
O 4c 0.022 0.821 0.816
O 4c 0.283 0.693 0.319
O 4c 0.546 0.797 0.829
O 4c 0.801 0.686 0.331
O 4c 0.945 0.573 0.176
O 4c 0.717 0.935 0.669
Al has 4 or 6 O at 1.76–2.13 Å; Zn has 4 O at 1.98–2.04 Å; W has 6 O at 1.79–2.13 Å.

The lowest states of the two searches for Al2WO6, in the potential:
group    atoms  Å³/atom  meV/atom
P42/mnm     18     9.53       0.0
P42/mnm     18     9.53       0.0
P321        27     9.32       0.7
P321        27     9.32       0.7
P-421m      18     9.82      10.4
P-421m      18     9.82      10.4
P-1         18     9.96      11.4
Fddd        18    10.51      11.5
Fddd        18    10.51      11.5
P21         18     9.63      16.2
P21         18     9.63      16.2
P21         18    10.57      18.6

The lowest of them:
P42/mnm; a 4.472, b 4.472, c 8.573, α 90.0, β 90.0, γ 90.0
Al 4e 0.500 0.500 0.664
W 2b 0.500 0.500 0.000
O 8j 0.198 0.198 0.334
O 4f 0.805 0.805 0.000
Al has 6 O at 1.87–1.92 Å; W has 6 O at 1.90–1.93 Å.

The lowest states of the two searches for Al2W2O9, in the potential:
group  atoms  Å³/atom  meV/atom
P-1       26     9.97       0.0
P-1       26     9.98       0.0
P1        26    10.01      18.7
P1        26    10.01      18.7
Pmmn      26    13.04      22.5
Pmmn      26    13.04      22.5
Cc        26    10.68      25.1
P-1       13    11.12      28.9
P-1       13    11.12      28.9
P-1       26    10.67      29.5
P1        52    11.87      32.4
P1        52    12.01      32.6

The lowest of them:
P-1; a 6.468, b 6.548, c 6.906, α 113.8, β 92.9, γ 101.5
Al 2i 0.243 0.881 0.167
Al 2i 0.671 0.675 0.477
W 2i 0.784 0.157 0.355
W 2i 0.300 0.335 0.023
O 2i 0.622 0.368 0.475
O 2i 0.827 0.214 0.126
O 2i 0.536 0.896 0.151
O 2i 0.588 0.533 0.183
O 2i 0.725 0.802 0.788
O 2i 0.190 0.576 0.135
O 2i 0.039 0.303 0.510
O 2i 0.075 0.130 0.819
O 2i 0.716 0.985 0.533
Al has 6 O at 1.85–2.05 Å; W has 5 or 6 O at 1.77–2.05 Å, not counting any longer bonds.

The lowest states of the two searches for ZnW2O7, in the potential:
group  atoms  Å³/atom  meV/atom
C2/c      20    11.44       0.0
C2/c      20    11.44       0.0
P1        20    11.73      15.3
P1        20    11.75      15.8
P1        20    11.75      15.8
P-1       20    11.99      17.0
P-1       20    12.77      17.6
P-1       20    12.78      17.6
P2/c      20    13.36      19.2
Cc        20    11.27      20.6
P1        40    12.09      21.8
P21       20    12.94      23.0

The lowest of them:
C2/c; a 16.667, b 4.955, c 5.539, α 90.0, β 90.8, γ 90.0
Zn 4d 0.250 0.250 0.500
W 8f 0.104 0.247 0.858
O 8f 0.426 0.062 0.894
O 8f 0.364 0.561 0.990
O 8f 0.297 0.899 0.688
O 4e 0.000 0.132 0.750
Zn has 6 O at 2.05–2.17 Å; W has 4 O at 1.75–1.91 Å.

The lowest states of the two searches for AlZnW2O8, in the potential:
group  atoms  Å³/atom  meV/atom
P-1       24    10.33       0.0
P-1       24    10.31      20.9
P1        24    10.45      22.1
P-1       24    10.41      23.1
P-1       24    10.30      23.1
P-1       24    10.30      23.1
P1        24    10.32      25.8
P1        24    10.32      25.8
P1        24    10.27      26.2
C2/c      48    10.40      29.9
C2        24    10.39      30.1
P1        24    10.27      31.6

The lowest of them:
P-1; a 4.571, b 4.869, c 11.141, α 90.4, β 90.1, γ 90.8
Al 2i 0.514 0.230 0.672
Zn 2i 0.994 0.747 0.094
W 2i 0.504 0.250 0.164
W 2i 0.010 0.719 0.570
O 2i 0.238 0.400 0.067
O 2i 0.755 0.102 0.063
O 2i 0.713 0.094 0.316
O 2i 0.243 0.429 0.320
O 2i 0.697 0.577 0.206
O 2i 0.280 0.934 0.204
O 2i 0.784 0.088 0.559
O 2i 0.269 0.402 0.562
Al has 6 O at 1.87–1.99 Å; Zn has 6 O at 2.00–2.22 Å; W has 5 or 6 O at 1.77–2.10 Å, not counting any longer bonds; W–W contacts of 2.63 Å.

The lowest states of the two searches for Al2ZnW3O12, in the potential:
group  atoms  Å³/atom  meV/atom
C2/m      18    10.17       0.0
Cmm2      54    10.18       5.7
Cm        54    10.18       6.1
P1        36    10.18       6.9
Cmm2      54    10.19       7.6
Cmm2      54    10.19       7.6
P1        36    10.22       7.6
Cm        54    10.19       9.1
P-1       36    10.18       9.2
P-1       36    10.18       9.2
Cm        54    10.19       9.2
Cm        54    10.19       9.2

The lowest of them:
C2/m; a 8.812, b 6.301, c 7.262, α 90.0, β 114.7, γ 90.0
Al 4i 0.333 0.500 0.344
Zn 2b 0.000 0.500 0.000
W 2d 0.000 0.500 0.500
W 4i 0.649 0.500 0.151
O 4i 0.903 0.500 0.215
O 4i 0.774 0.500 0.474
O 4h 0.000 0.807 0.500
O 4i 0.577 0.500 0.856
O 8j 0.180 0.291 0.185
Al has 6 O at 1.88–1.92 Å; Zn has 6 O at 2.06–2.07 Å; W has 6 O at 1.86–2.13 Å; W–W contacts of 2.62–3.07 Å.
